# Searches of neighbouring compositions: GdTlSnS4

DFT here is VASP in r²SCAN+rVV10. “The potential” is a learned interatomic potential.

GdTlSn2S6, as DFT relaxed it:
P21/m; a 8.672, b 3.760, c 13.948, α 90.0, β 92.7, γ 90.0
Gd 2e 0.446 0.250 0.331
Tl 2e 0.069 0.750 0.831
Sn 2e 0.343 0.750 0.067
Sn 2e 0.170 0.250 0.551
S 2e 0.459 0.750 0.891
S 2e 0.012 0.250 0.393
S 2e 0.350 0.750 0.485
S 2e 0.164 0.250 0.010
S 2e 0.260 0.750 0.237
S 2e 0.325 0.250 0.701
Gd has 8 S at 2.77–3.25 Å; Tl has 9 S at 3.07–3.51 Å; Sn has 6 S at 2.43–2.70 Å.

The relaxation of GdTlSn2S6 on the coarser k-mesh, printed by the script:
step   energy/eV  volume/Å³  force/(eV/Å)  pressure/GPa  cycles
   1  -396.69844    443.604        0.1889         1.642      40
   2  -396.72828    452.521        0.2401         0.805      30
   3  -396.74732     454.79        0.0445        -0.139      31
   4  -396.74901     454.27        0.0328         0.033      25
   5  -396.74892    454.116        0.0405         0.078      22
   6  -396.74905     454.35        0.0137         0.034      20

VASP's OSZICAR for GdTlSn2S6, on the final 6×3×2 k-mesh:
       N       E                     dE             d eps       ncg     rms          rms(c)
DAV:   1     0.291632583807E+04    0.29163E+04   -0.74715E+04 14896   0.784E+03
DAV:   2     0.833388529227E+03   -0.20829E+04   -0.18536E+04 14936   0.214E+03
DAV:   3    -0.132995679659E+03   -0.96638E+03   -0.90552E+03 16152   0.605E+02
DAV:   4    -0.381326961283E+03   -0.24833E+03   -0.23806E+03 16024   0.363E+02
DAV:   5    -0.424904527303E+03   -0.43578E+02   -0.42924E+02 16376   0.185E+02
DAV:   6    -0.432543172734E+03   -0.76386E+01   -0.75521E+01 16384   0.811E+01    0.214E+02
DAV:   7    -0.394633231132E+03    0.37910E+02   -0.46292E+01 14872   0.918E+01    0.906E+01
DAV:   8    -0.396187010395E+03   -0.15538E+01   -0.10627E+01 16376   0.293E+01    0.773E+01
DAV:   9    -0.396273049915E+03   -0.86040E-01   -0.59657E+00 16256   0.255E+01    0.517E+01
DAV:  10    -0.396634074714E+03   -0.36102E+00   -0.25208E+00 16136   0.133E+01    0.271E+01
DAV:  11    -0.396703740928E+03   -0.69666E-01   -0.58548E-01 16384   0.720E+00    0.147E+01
DAV:  12    -0.396717433403E+03   -0.13692E-01   -0.23668E-01 16384   0.392E+00    0.473E+00
DAV:  13    -0.396723773612E+03   -0.63402E-02   -0.15745E-01 16384   0.280E+00    0.995E-01
DAV:  14    -0.396727231010E+03   -0.34574E-02   -0.11034E-01 16384   0.223E+00    0.880E-01
DAV:  15    -0.396734167006E+03   -0.69360E-02   -0.73842E-02 16384   0.175E+00    0.843E-01
DAV:  16    -0.396739160648E+03   -0.49936E-02   -0.50990E-02 16384   0.141E+00    0.295E-01
DAV:  17    -0.396742674139E+03   -0.35135E-02   -0.35604E-02 16384   0.114E+00    0.986E-02
DAV:  18    -0.396745223242E+03   -0.25491E-02   -0.25686E-02 16384   0.991E-01    0.137E-01
DAV:  19    -0.396747060450E+03   -0.18372E-02   -0.18373E-02 16384   0.816E-01    0.109E-01
DAV:  20    -0.396748373279E+03   -0.13128E-02   -0.13188E-02 16384   0.699E-01    0.775E-02
DAV:  21    -0.396749327807E+03   -0.95453E-03   -0.95723E-03 16384   0.586E-01    0.734E-02
DAV:  22    -0.396750009835E+03   -0.68203E-03   -0.68698E-03 16384   0.512E-01    0.785E-02
DAV:  23    -0.396750502753E+03   -0.49292E-03   -0.49369E-03 16384   0.413E-01    0.632E-02
DAV:  24    -0.396750861088E+03   -0.35834E-03   -0.36089E-03 16384   0.362E-01    0.534E-02
DAV:  25    -0.396751115108E+03   -0.25402E-03   -0.25583E-03 16360   0.302E-01    0.282E-02
DAV:  26    -0.396751298913E+03   -0.18381E-03   -0.18466E-03 16216   0.251E-01    0.205E-02
DAV:  27    -0.396751430730E+03   -0.13182E-03   -0.13183E-03 15952   0.219E-01    0.251E-02
DAV:  28    -0.396751527487E+03   -0.96756E-04   -0.96888E-04 15520   0.178E-01    0.295E-02
DAV:  29    -0.396751596099E+03   -0.68613E-04   -0.69545E-04 14896   0.161E-01    0.281E-02
DAV:  30    -0.396751644565E+03   -0.48466E-04   -0.49841E-04 14056   0.127E-01    0.249E-02
DAV:  31    -0.396751678744E+03   -0.34178E-04   -0.34710E-04 13000   0.114E-01    0.267E-02
DAV:  32    -0.396751702597E+03   -0.23853E-04   -0.24162E-04 11912   0.890E-02    0.292E-02
DAV:  33    -0.396751719603E+03   -0.17006E-04   -0.17175E-04 10648   0.794E-02    0.317E-02
DAV:  34    -0.396751731039E+03   -0.11436E-04   -0.11963E-04  9136   0.644E-02    0.312E-02
DAV:  35    -0.396751739344E+03   -0.83052E-05   -0.84088E-05  8512   0.555E-02    0.325E-02
DAV:  36    -0.396751745534E+03   -0.61893E-05   -0.58901E-05  7864   0.471E-02    0.356E-02
DAV:  37    -0.396751750197E+03   -0.46639E-05   -0.42544E-05  7504   0.421E-02
   1 F= -.39675175E+03 E0= -.39675175E+03  d E =-.678906E-29  mag=    14.0000

Gd3TlSnS7, as DFT relaxed it:
Cm; a 20.823, b 3.907, c 14.956, α 90.0, β 112.4, γ 90.0
Gd 2a 0.743 0.000 0.768
Gd 2a 0.296 0.500 0.536
Gd 2a 0.431 0.000 0.827
Gd 2a 0.621 0.500 0.920
Gd 2a 0.416 0.000 0.359
Gd 2a 0.534 0.000 0.640
Tl 2a 0.153 0.500 0.231
Tl 2a 0.485 0.500 0.097
Sn 2a 0.606 0.500 0.443
Sn 2a 0.288 0.500 0.124
S 2a 0.640 0.500 0.741
S 2a 0.321 0.500 0.308
S 2a 0.488 0.500 0.744
S 2a 0.375 0.000 0.145
S 2a 0.388 0.000 0.530
S 2a 0.503 0.500 0.492
S 2a 0.542 0.000 0.326
S 2a 0.799 0.500 0.682
S 2a 0.213 0.000 0.408
S 2a 0.655 0.000 0.566
S 2a 0.203 0.000 0.117
S 2a 0.723 0.000 0.941
S 2a 0.878 0.000 0.902
S 2a 0.553 0.000 0.979
Gd has 6 to 8 S at 2.68–3.13 Å; Tl has 5 or 7 S at 2.92–3.54 Å; Sn has 6 S at 2.46–2.62 Å.

The relaxation of Gd3TlSnS7 on the coarser k-mesh, printed by the script:
step   energy/eV  volume/Å³  force/(eV/Å)  pressure/GPa  cycles
   1  -545.26626    552.605        0.1425         1.376      33
   2  -545.29683    563.725        0.1391         0.211      24
   3  -545.31155    562.397        0.0223         0.025      23

VASP's OSZICAR for Gd3TlSnS7, on the final 6×3×2 k-mesh:
       N       E                     dE             d eps       ncg     rms          rms(c)
DAV:   1     0.325825021270E+04    0.32583E+04   -0.10590E+05 25168   0.495E+03
DAV:   2     0.480344255522E+03   -0.27779E+04   -0.24466E+04 26388   0.971E+02
DAV:   3    -0.410849303661E+03   -0.89119E+03   -0.79898E+03 28590   0.385E+02
DAV:   4    -0.568277169201E+03   -0.15743E+03   -0.15067E+03 29716   0.177E+02
DAV:   5    -0.583266021922E+03   -0.14989E+02   -0.14688E+02 29752   0.537E+01
DAV:   6    -0.585193199092E+03   -0.19272E+01   -0.18959E+01 29704   0.208E+01    0.176E+02
DAV:   7    -0.539138003909E+03    0.46055E+02   -0.65874E+01 23008   0.671E+01    0.108E+02
DAV:   8    -0.543943424784E+03   -0.48054E+01   -0.16453E+01 29336   0.239E+01    0.137E+02
DAV:   9    -0.542032952070E+03    0.19105E+01   -0.32791E+00 28680   0.107E+01    0.203E+02
DAV:  10    -0.544864788066E+03   -0.28318E+01   -0.90397E+00 24752   0.231E+01    0.778E+01
DAV:  11    -0.545268672369E+03   -0.40388E+00   -0.35365E+00 28566   0.694E+00    0.948E+01
DAV:  12    -0.545327777288E+03   -0.59105E-01   -0.65484E-01 27960   0.434E+00    0.635E+01
DAV:  13    -0.545325474082E+03    0.23032E-02   -0.31181E-01 27118   0.366E+00    0.253E+01
DAV:  14    -0.545318705371E+03    0.67687E-02   -0.19389E-01 29606   0.188E+00    0.131E+01
DAV:  15    -0.545316272424E+03    0.24329E-02   -0.10416E-01 29582   0.131E+00    0.102E+01
DAV:  16    -0.545319589869E+03   -0.33174E-02   -0.58930E-02 29560   0.904E-01    0.178E+00
DAV:  17    -0.545322705089E+03   -0.31152E-02   -0.31451E-02 29484   0.697E-01    0.108E+00
DAV:  18    -0.545324550193E+03   -0.18451E-02   -0.18478E-02 29680   0.491E-01    0.142E+00
DAV:  19    -0.545325645129E+03   -0.10949E-02   -0.11331E-02 29622   0.405E-01    0.469E-01
DAV:  20    -0.545326355611E+03   -0.71048E-03   -0.70615E-03 29648   0.316E-01    0.793E-01
DAV:  21    -0.545326794227E+03   -0.43862E-03   -0.44658E-03 29590   0.246E-01    0.145E-01
DAV:  22    -0.545327082100E+03   -0.28787E-03   -0.28206E-03 29654   0.183E-01    0.768E-02
DAV:  23    -0.545327260343E+03   -0.17824E-03   -0.18103E-03 29628   0.144E-01    0.601E-02
DAV:  24    -0.545327373103E+03   -0.11276E-03   -0.11567E-03 28320   0.112E-01    0.317E-02
DAV:  25    -0.545327442152E+03   -0.69049E-04   -0.73673E-04 25768   0.908E-02    0.327E-02
DAV:  26    -0.545327487066E+03   -0.44914E-04   -0.47266E-04 21360   0.698E-02    0.292E-02
DAV:  27    -0.545327516834E+03   -0.29768E-04   -0.30400E-04 17600   0.561E-02    0.329E-02
DAV:  28    -0.545327536046E+03   -0.19212E-04   -0.19529E-04 14456   0.439E-02    0.282E-02
DAV:  29    -0.545327548633E+03   -0.12587E-04   -0.12779E-04 12548   0.362E-02    0.268E-02
DAV:  30    -0.545327556820E+03   -0.81875E-05   -0.84590E-05 11768   0.304E-02    0.231E-02
DAV:  31    -0.545327562555E+03   -0.57345E-05   -0.57366E-05 11358   0.275E-02
   1 F= -.54532756E+03 E0= -.54532756E+03  d E =-.734294E-20  mag=    42.0000

SnS2, as DFT relaxed it:
P-3m1; a 3.667, b 3.667, c 5.983, α 90.0, β 90.0, γ 120.0
Sn 1a 0.000 0.000 0.000
S 2d 0.333 0.667 0.244
Sn has 6 S at 2.57 Å.

The relaxation of SnS2 on the coarser k-mesh, printed by the script:
step  energy/eV  volume/Å³  force/(eV/Å)  pressure/GPa  cycles
   1  -41.49272     73.214        0.0056        -0.622      10
   2  -41.49982     71.754        0.0228        -0.232       9
   3  -41.50476     68.627        0.0323         0.439      10
   4  -41.50571      69.67        0.0013          0.03      10

VASP's OSZICAR for SnS2, on the final 7×7×4 k-mesh:
       N       E                     dE             d eps       ncg     rms          rms(c)
DAV:   1    -0.415295136075E+02   -0.41530E+02   -0.84045E-01  2224   0.809E+00    0.134E+00
DAV:   2    -0.415208319988E+02    0.86816E-02   -0.67412E-02  2912   0.444E+00    0.112E+00
DAV:   3    -0.415225608341E+02   -0.17288E-02   -0.76701E-03  2704   0.905E-01    0.592E-01
DAV:   4    -0.415225920040E+02   -0.31170E-04   -0.81831E-04  2480   0.429E-01    0.325E-02
DAV:   5    -0.415226124700E+02   -0.20466E-04   -0.40440E-05  2384   0.153E-01    0.154E-02
DAV:   6    -0.415226041001E+02    0.83699E-05   -0.48123E-06  3008   0.507E-02    0.400E-03
DAV:   7    -0.415226071537E+02   -0.30536E-05   -0.34351E-07  1888   0.180E-02    0.152E-03
DAV:   8    -0.415226060041E+02    0.11496E-05   -0.11176E-07  2016   0.411E-03    0.680E-04
DAV:   9    -0.415226066033E+02   -0.59923E-06   -0.20488E-08  1712   0.140E-03
   1 F= -.41522607E+02 E0= -.41522607E+02  d E =-.122331E-10

Gd2S3, as DFT relaxed it:
Pnma; a 10.712, b 3.910, c 10.494, α 90.0, β 90.0, γ 90.0
Gd 4c 0.990 0.750 0.186
Gd 4c 0.308 0.750 0.995
S 4c 0.772 0.250 0.698
S 4c 0.546 0.750 0.873
S 4c 0.620 0.250 0.444
Gd has 7 or 8 S at 2.76–3.33 Å.

The relaxation of Gd2S3 on the coarser k-mesh, printed by the script:
step   energy/eV  volume/Å³  force/(eV/Å)  pressure/GPa  cycles
   1  -463.99294     445.81        0.0398        -1.003      27
   2  -464.00967    436.949        0.0333         0.544      20
   3  -464.01502    439.686         0.009        -0.007      16
   4  -464.01475    439.407        0.0052         0.113      15
   5  -464.01497    439.573        0.0017         0.101      20

VASP's OSZICAR for Gd2S3, on the final 6×2×2 k-mesh:
       N       E                     dE             d eps       ncg     rms          rms(c)
DAV:   1     0.265254450201E+04    0.26525E+04   -0.93630E+04 12284   0.202E+03
DAV:   2     0.401418332135E+03   -0.22511E+04   -0.19667E+04 11840   0.456E+02
DAV:   3    -0.335788746706E+03   -0.73721E+03   -0.62098E+03 11668   0.250E+02
DAV:   4    -0.479224756050E+03   -0.14344E+03   -0.13539E+03 16964   0.122E+02
DAV:   5    -0.488916082194E+03   -0.96913E+01   -0.95001E+01 18624   0.421E+01
DAV:   6    -0.489442025478E+03   -0.52594E+00   -0.52376E+00 21152   0.965E+00    0.177E+02
DAV:   7    -0.455395479491E+03    0.34047E+02   -0.86176E+01 16088   0.561E+01    0.122E+02
DAV:   8    -0.462365108069E+03   -0.69696E+01   -0.11223E+01 17816   0.202E+01    0.165E+02
DAV:   9    -0.460488200072E+03    0.18769E+01   -0.17700E+00 16936   0.508E+00    0.241E+02
DAV:  10    -0.463745707282E+03   -0.32575E+01   -0.61644E+00 15616   0.153E+01    0.987E+01
DAV:  11    -0.463965263827E+03   -0.21956E+00   -0.16654E+00 16768   0.359E+00    0.123E+02
DAV:  12    -0.463991953815E+03   -0.26690E-01   -0.11302E-01 22270   0.805E-01    0.127E+02
DAV:  13    -0.464163295884E+03   -0.17134E+00   -0.32711E-01 16176   0.256E+00    0.111E+02
DAV:  14    -0.464184684171E+03   -0.21388E-01   -0.66112E-02 16944   0.831E-01    0.121E+02
DAV:  15    -0.464021445284E+03    0.16324E+00   -0.41978E-01 17192   0.522E+00    0.512E+01
DAV:  16    -0.463996946254E+03    0.24499E-01   -0.25047E-01 17968   0.319E+00    0.162E+01
DAV:  17    -0.464022207167E+03   -0.25261E-01   -0.92915E-02 18592   0.196E+00    0.370E+01
DAV:  18    -0.464031045603E+03   -0.88384E-02   -0.46935E-02 17088   0.140E+00    0.291E+01
DAV:  19    -0.464027573148E+03    0.34725E-02   -0.26287E-02 17336   0.123E+00    0.919E+00
DAV:  20    -0.464028183262E+03   -0.61011E-03   -0.60671E-03 18576   0.353E-01    0.536E+00
DAV:  21    -0.464028521549E+03   -0.33829E-03   -0.19201E-03 17160   0.300E-01    0.115E+00
DAV:  22    -0.464028717552E+03   -0.19600E-03   -0.71411E-04 17600   0.976E-02    0.132E+00
DAV:  23    -0.464028760532E+03   -0.42980E-04   -0.99593E-05 17056   0.385E-02    0.172E+00
DAV:  24    -0.464028714724E+03    0.45808E-04   -0.53851E-05 14512   0.642E-02    0.104E+00
DAV:  25    -0.464028700741E+03    0.13983E-04   -0.99988E-05 15696   0.425E-02    0.286E-01
DAV:  26    -0.464028703542E+03   -0.28012E-05   -0.91422E-06  8876   0.140E-02
   1 F= -.46402870E+03 E0= -.46402870E+03  d E =-.206768E-22  mag=    56.0000

The lowest states of the two searches for Gd2Tl2SnS6, in the potential:
group  atoms  Å³/atom  meV/atom
P21/m     22    26.88       0.0
P2        22    26.98       5.7
C2/m      11    27.09       5.9
C2/m      11    27.09       5.9
P1        22    26.92       7.0
P1        22    27.00       7.1
P1        22    27.00       7.1
P2/c      22    27.02       8.3
P1        22    26.91       8.8
C2/m      22    27.32       9.3
P1        22    27.24      10.5
P1        22    27.21      11.0

The lowest of them:
P21/m; a 8.912, b 3.878, c 17.224, α 90.0, β 96.5, γ 90.0
Gd 2e 0.590 0.750 0.415
Gd 2e 0.756 0.250 0.242
Tl 2e 0.096 0.750 0.412
Tl 2e 0.277 0.250 0.237
Sn 2e 0.090 0.250 0.922
S 2e 0.972 0.750 0.227
S 2e 0.625 0.750 0.576
S 2e 0.453 0.250 0.746
S 2e 0.110 0.250 0.070
S 2e 0.806 0.250 0.405
S 2e 0.277 0.750 0.920
Gd has 6 S at 2.71–2.79 Å; Tl has 6 S at 3.08–3.33 Å; Sn has 6 S at 2.53–2.65 Å.

The lowest states of the two searches for GdTlSn2S6, in the potential:
group  atoms  Å³/atom  meV/atom
P21/m     20    22.18       0.0
P21/m     20    22.18       0.0
Pmn21     20    21.90      11.6
Pmn21     20    21.89      11.6
P21/m     20    23.76      19.8
P21/m     20    23.34      21.0
Pm        20    23.59      21.1
P21/m     20    23.56      22.7
P-1       20    23.76      26.4
P21/m     20    23.59      28.0
P21       20    23.27      30.1
Cm        20    24.08      33.5

The lowest of them:
P21/m; a 8.603, b 3.733, c 13.827, α 90.0, β 92.6, γ 90.0
Gd 2e 0.446 0.750 0.331
Tl 2e 0.068 0.250 0.831
Sn 2e 0.341 0.250 0.068
Sn 2e 0.169 0.750 0.551
S 2e 0.461 0.250 0.890
S 2e 0.013 0.750 0.393
S 2e 0.350 0.250 0.485
S 2e 0.164 0.750 0.010
S 2e 0.256 0.250 0.238
S 2e 0.323 0.750 0.702
Gd has 8 S at 2.76–3.20 Å; Tl has 9 S at 3.04–3.45 Å; Sn has 6 S at 2.42–2.71 Å.

The lowest states of the two searches for Gd3TlSn2S9, in the potential:
group  atoms  Å³/atom  meV/atom
P-1       60    22.39       0.0
P1        60    22.33       9.5
C2        30    22.17      18.9
P1        60    22.62      22.9
P1        30    22.26      24.4
P1        60    22.23      26.1
P-1       30    22.12      72.7
P1        30    22.59      77.6
P1        30    22.23      79.0
P1        15    24.00      79.3
P-1       30    23.41      79.5
P1        30    23.44      79.5

The lowest of them:
P-1; a 7.790, b 11.096, c 16.592, α 107.7, β 90.1, γ 100.1
Gd 2i 0.415 0.658 0.333
Gd 2i 0.085 0.343 0.667
Gd 2i 0.163 0.652 0.102
Gd 2i 0.168 0.675 0.869
Gd 2i 0.332 0.325 0.132
Gd 2i 0.337 0.348 0.898
Tl 2i 0.247 0.991 0.765
Tl 2i 0.253 0.010 0.240
Sn 2i 0.232 0.925 0.539
Sn 2i 0.403 0.639 0.590
Sn 2i 0.090 0.360 0.414
Sn 1a 0.000 0.000 0.000
Sn 1d 0.500 0.000 0.000
S 2i 0.341 0.362 0.319
S 2i 0.371 0.482 0.776
S 2i 0.154 0.634 0.682
S 2i 0.045 0.134 0.404
S 2i 0.214 0.855 0.389
S 2i 0.478 0.863 0.595
S 2i 0.148 0.600 0.459
S 2i 0.288 0.153 0.599
S 2i 0.347 0.401 0.541
S 2i 0.055 0.224 0.792
S 2i 0.131 0.518 0.223
S 2i 0.443 0.776 0.208
S 2i 0.283 0.131 0.965
S 2i 0.461 0.844 0.852
S 2i 0.218 0.870 0.035
S 2i 0.403 0.612 0.974
S 2i 0.039 0.156 0.147
S 2i 0.097 0.388 0.026
Gd has 7 or 8 S at 2.68–3.17 Å; Tl has 9 S at 3.12–3.72 Å; Sn has 4 or 6 S at 2.38–2.90 Å.

The lowest states of the two searches for GdTl3Sn2S7, in the potential:
group  atoms  Å³/atom  meV/atom
Cm        26    25.16       0.0
P-1       26    27.23       2.0
Pm        13    26.12       3.8
C2        26    27.21       5.9
Cm        26    25.10       9.0
Pm        26    26.13      10.8
Pm        26    26.13      10.8
Cm        26    24.95      11.0
P1        52    26.27      11.0
Cm        26    26.27      11.4
Pm        26    26.03      12.1
Cm        26    25.23      12.2

The lowest of them:
Cm; a 21.478, b 3.823, c 16.935, α 90.0, β 109.8, γ 90.0
Gd 2a 0.206 0.000 0.942
Gd 2a 0.879 0.500 0.285
Tl 2a 0.201 0.500 0.717
Tl 2a 0.042 0.500 0.190
Tl 2a 0.041 0.500 0.820
Tl 2a 0.086 0.500 0.425
Tl 2a 0.412 0.500 0.853
Tl 2a 0.666 0.500 0.138
Sn 2a 0.975 0.000 0.544
Sn 2a 0.826 0.500 0.600
Sn 2a 0.872 0.000 0.061
Sn 2a 0.752 0.000 0.392
S 2a 0.781 0.000 0.263
S 2a 0.125 0.000 0.787
S 2a 0.049 0.500 0.593
S 2a 0.291 0.500 0.916
S 2a 0.321 0.000 0.738
S 2a 0.916 0.000 0.643
S 2a 0.944 0.000 0.217
S 2a 0.959 0.000 0.397
S 2a 0.141 0.500 0.996
S 2a 0.170 0.000 0.348
S 2a 0.807 0.500 0.107
S 2a 0.242 0.500 0.539
S 2a 0.843 0.500 0.456
S 2a 0.940 0.500 0.031
Gd has 6 or 8 S at 2.62–3.24 Å; Tl has 3 to 7 S at 2.80–3.52 Å; Sn has 4 or 6 S at 2.38–2.68 Å.

The lowest states of the two searches for GdTl3Sn3S9, in the potential:
group  atoms  Å³/atom  meV/atom
P1        32    25.43       0.0
Pm        16    25.00       5.7
Pm        16    25.07       8.2
P1        32    25.33       8.4
Pm        32    25.90      10.0
Pm        16    25.10      10.9
P1        16    24.71      28.4
P1        32    25.45      31.8
P1        32    26.00      32.2
P1        32    24.96      33.8
P1        64    25.43      34.4
P1        64    25.47      36.2

The lowest of them:
P1; a 7.434, b 7.956, c 14.044, α 78.5, β 89.9, γ 89.9
Gd 0.248 0.370 0.113
Gd 0.750 0.369 0.114
Tl 0.519 0.917 0.865
Tl 0.248 0.854 0.112
Tl 0.497 0.114 0.361
Tl 0.999 0.113 0.361
Tl 0.751 0.854 0.113
Tl 0.236 0.012 0.611
Sn 0.248 0.508 0.624
Sn 0.500 0.605 0.385
Sn 0.500 0.418 0.860
Sn 0.748 0.505 0.624
Sn 0.997 0.605 0.385
Sn 0.999 0.418 0.862
S 0.748 0.219 0.933
S 0.998 0.572 0.995
S 0.498 0.715 0.549
S 0.248 0.389 0.470
S 0.499 0.471 0.242
S 0.250 0.633 0.774
S 0.497 0.296 0.698
S 0.248 0.808 0.329
S 0.999 0.113 0.156
S 0.252 0.220 0.932
S 0.499 0.573 0.995
S 0.997 0.715 0.549
S 0.749 0.390 0.469
S 0.998 0.470 0.242
S 0.748 0.627 0.774
S 0.000 0.298 0.700
S 0.749 0.812 0.328
S 0.499 0.114 0.155
Gd has 7 S at 2.73–3.02 Å; Tl has 4 or 6 S at 2.89–3.46 Å; Sn has 6 S at 2.43–2.66 Å.

The lowest states of the two searches for Gd3TlSnS7, in the potential:
group  atoms  Å³/atom  meV/atom
Cm        24    23.02       0.0
Cm        24    23.14       6.7
Cm        24    22.74      12.5
P1        24    23.27      13.3
Cm        24    23.19      13.6
Cm        24    22.91      28.3
Cm        24    22.34      29.2
P1        36    23.78      30.9
Cm        24    22.86      31.3
P1        24    22.80      33.7
P1        24    22.97      33.8
Cm        24    22.96      35.5

The lowest of them:
Cm; a 20.703, b 3.878, c 14.914, α 90.0, β 112.6, γ 90.0
Gd 2a 0.756 0.500 0.232
Gd 2a 0.205 0.000 0.464
Gd 2a 0.068 0.500 0.173
Gd 2a 0.878 0.000 0.082
Gd 2a 0.085 0.500 0.640
Gd 2a 0.966 0.500 0.361
Tl 2a 0.348 0.000 0.771
Tl 2a 0.014 0.000 0.904
Sn 2a 0.894 0.000 0.557
Sn 2a 0.212 0.000 0.875
S 2a 0.860 0.000 0.259
S 2a 0.181 0.000 0.692
S 2a 0.011 0.000 0.255
S 2a 0.124 0.500 0.854
S 2a 0.112 0.500 0.469
S 2a 0.997 0.000 0.508
S 2a 0.958 0.500 0.673
S 2a 0.701 0.000 0.318
S 2a 0.289 0.500 0.593
S 2a 0.845 0.500 0.434
S 2a 0.297 0.500 0.883
S 2a 0.775 0.500 0.059
S 2a 0.621 0.500 0.098
S 2a 0.946 0.500 0.020
Gd has 6 to 8 S at 2.67–3.09 Å; Tl has 5 or 7 S at 2.89–3.48 Å; Sn has 6 S at 2.45–2.59 Å.
